# A comparison of methods: Na3Li3In3Ga3Cu4C4 (part 1 of 2)

The nominal charges in Na3Li3In3Ga3Cu4C4 are Na +1, Li +1, In +1, Ga +1, Cu +1 and C -4.

VASP's OUTCAR for polymorph F1, relaxed in r2SCAN+D3(BJ)
  FREE ENERGIE OF THE ION-ELECTRON SYSTEM (eV)
  ---------------------------------------------------
  free  energy   TOTEN  =      -635.71401702 eV
  energy  without entropy=     -635.67081055  energy(sigma->0) =     -635.69241378
 Edisp (eV)   -8.13755
  in kB      -5.33473    -4.22372    -4.64960     0.22903     0.04890     0.39730
  external pressure =       -4.74 kB  Pullay stress =        0.00 kB
 VOLUME and BASIS-vectors are now :
 -----------------------------------------------------------------------------
  energy-cutoff  :      600.00
  volume of cell :      989.33
      direct lattice vectors                 reciprocal lattice vectors
     6.305277295 -0.007800066 -0.001834428     0.158647128  0.034437587  0.024812807
    -1.970012626  9.086140154 -0.014827014     0.000138508  0.110100697  0.007924687
    -2.432751324 -1.240408290 17.275984790     0.000016965  0.000098150  0.057893256
  length of vectors
     6.305282387  9.297263710 17.490470039     0.164227081  0.110385612  0.057893342

VASP's OUTCAR for polymorph F1, relaxed in r2SCAN+D4
  FREE ENERGIE OF THE ION-ELECTRON SYSTEM (eV)
  ---------------------------------------------------
  free  energy   TOTEN  =      -632.61943695 eV
  energy  without entropy=     -632.57494286  energy(sigma->0) =     -632.59718990
  Edisp (eV):   -4.96981
  in kB      -5.71588    -4.49150    -5.05805     0.01301    -0.23728     0.70849
  external pressure =       -5.09 kB  Pullay stress =        0.00 kB
 VOLUME and BASIS-vectors are now :
 -----------------------------------------------------------------------------
  energy-cutoff  :      600.00
  volume of cell :     1004.14
      direct lattice vectors                 reciprocal lattice vectors
     6.326361125 -0.003290063  0.001194340     0.158081897  0.034183721  0.024533974
    -1.970054813  9.119410686 -0.012447452     0.000055562  0.109678890  0.007823387
    -2.433464599 -1.240489806 17.408156599    -0.000010806  0.000076079  0.057448247
  length of vectors
     6.326362094  9.329786823 17.621137338     0.163585845  0.109957571  0.057448298

VASP's OUTCAR for polymorph F1, relaxed in r2SCAN+rVV10
  FREE ENERGIE OF THE ION-ELECTRON SYSTEM (eV)
  ---------------------------------------------------
  free  energy   TOTEN  =      -611.64636106 eV
  energy  without entropy=     -611.60156220  energy(sigma->0) =     -611.62396163
  in kB      -1.10283    -1.25380    -0.19084    -0.59839    -0.38490     0.23059
  external pressure =       -0.85 kB  Pullay stress =        0.00 kB
 VOLUME and BASIS-vectors are now :
 -----------------------------------------------------------------------------
  energy-cutoff  :      600.00
  volume of cell :      990.99
      direct lattice vectors                 reciprocal lattice vectors
     6.309977974  0.003074294 -0.003717259     0.158477028  0.034189685  0.024659520
    -1.964651716  9.103852008  0.003825516    -0.000048926  0.109829785  0.007781676
    -2.420295947 -1.223303493 17.250363103     0.000034161 -0.000016989  0.057973382
  length of vectors
     6.309979818  9.313430753 17.462225834     0.163987789  0.110105125  0.057973395

VASP's OUTCAR for polymorph S1, relaxed in r2SCAN+D3(BJ)
  FREE ENERGIE OF THE ION-ELECTRON SYSTEM (eV)
  ---------------------------------------------------
  free  energy   TOTEN  =      -635.80577375 eV
  energy  without entropy=     -635.76142676  energy(sigma->0) =     -635.78360026
 Edisp (eV)   -8.17224
  in kB      -3.03593    -2.02463    -0.88955     0.13177     0.44183     0.15797
  external pressure =       -1.98 kB  Pullay stress =        0.00 kB
 VOLUME and BASIS-vectors are now :
 -----------------------------------------------------------------------------
  energy-cutoff  :      600.00
  volume of cell :      985.60
      direct lattice vectors                 reciprocal lattice vectors
     6.278394540 -0.001595243 -0.007675656     0.159311818  0.033039863  0.022114155
    -1.878427067  9.055631026  0.002659783     0.000036919  0.110434057  0.007246999
    -2.170996182 -1.137102262 17.338896997     0.000070519 -0.000002314  0.057682473
  length of vectors
     6.278399434  9.248402489 17.511241391     0.164197819  0.110671592  0.057682517

VASP's OUTCAR for polymorph S1, relaxed in r2SCAN+D4
  FREE ENERGIE OF THE ION-ELECTRON SYSTEM (eV)
  ---------------------------------------------------
  free  energy   TOTEN  =      -632.72477126 eV
  energy  without entropy=     -632.67823536  energy(sigma->0) =     -632.70150331
  Edisp (eV):   -4.97593
  in kB      -6.78475    -5.01569    -4.56944    -0.05800    -0.16559     0.45104
  external pressure =       -5.46 kB  Pullay stress =        0.00 kB
 VOLUME and BASIS-vectors are now :
 -----------------------------------------------------------------------------
  energy-cutoff  :      600.00
  volume of cell :     1002.80
      direct lattice vectors                 reciprocal lattice vectors
     6.298678585  0.000729157 -0.005948788     0.158780315  0.032804408  0.021868284
    -1.881131872  9.102366399  0.004068460    -0.000005955  0.109857110  0.007159907
    -2.173573586 -1.140163169 17.492139808     0.000054000 -0.000014395  0.057174306
  length of vectors
     6.298681436  9.294716119 17.663503312     0.163601771  0.110090185  0.057174334

VASP's OUTCAR for polymorph S1, relaxed in r2SCAN+rVV10
  FREE ENERGIE OF THE ION-ELECTRON SYSTEM (eV)
  ---------------------------------------------------
  free  energy   TOTEN  =      -611.76864042 eV
  energy  without entropy=     -611.72213006  energy(sigma->0) =     -611.74538524
  in kB      -5.01692    -5.27356    -5.99420     0.17268     0.12357    -0.12656
  external pressure =       -5.43 kB  Pullay stress =        0.00 kB
 VOLUME and BASIS-vectors are now :
 -----------------------------------------------------------------------------
  energy-cutoff  :      600.00
  volume of cell :     1002.60
      direct lattice vectors                 reciprocal lattice vectors
     6.301851002 -0.020854262  0.009851319     0.158756199  0.032329944  0.021956919
    -1.853007252  9.106337290 -0.010520090     0.000352565  0.109893578  0.007099210
    -2.189091923 -1.122216491 17.480281015    -0.000089258  0.000047917  0.057199217
  length of vectors
     6.301893207  9.292961066 17.652527232     0.163495756  0.110123211  0.057199306

VASP's OUTCAR for polymorph S7, relaxed in r2SCAN+D3(BJ)
  FREE ENERGIE OF THE ION-ELECTRON SYSTEM (eV)
  ---------------------------------------------------
  free  energy   TOTEN  =      -635.77747306 eV
  energy  without entropy=     -635.73824398  energy(sigma->0) =     -635.75785852
 Edisp (eV)   -8.13000
  in kB      -5.53457    -6.02759    -6.72773     0.23987    -0.03283    -0.17026
  external pressure =       -6.10 kB  Pullay stress =        0.00 kB
 VOLUME and BASIS-vectors are now :
 -----------------------------------------------------------------------------
  energy-cutoff  :      600.00
  volume of cell :      990.14
      direct lattice vectors                 reciprocal lattice vectors
     6.304178976 -0.008980706  0.006199773     0.158653858  0.034678677  0.020827398
    -1.983865070  9.084179928 -0.013419651     0.000150012  0.110124559  0.006982927
    -2.031223745 -1.093852054 17.294278776    -0.000056759  0.000073020  0.057820543
  length of vectors
     6.304188421  9.298291545 17.447477199     0.163729770  0.110345831  0.057820617

VASP's OUTCAR for polymorph S7, relaxed in r2SCAN+D4
  FREE ENERGIE OF THE ION-ELECTRON SYSTEM (eV)
  ---------------------------------------------------
  free  energy   TOTEN  =      -632.68994876 eV
  energy  without entropy=     -632.65361424  energy(sigma->0) =     -632.67178150
  Edisp (eV):   -4.98426
  in kB      -5.49910    -3.84259    -3.85526     0.10376    -0.28390     0.51825
  external pressure =       -4.40 kB  Pullay stress =        0.00 kB
 VOLUME and BASIS-vectors are now :
 -----------------------------------------------------------------------------
  energy-cutoff  :      600.00
  volume of cell :     1000.76
      direct lattice vectors                 reciprocal lattice vectors
     6.316890538 -0.009466153 -0.003009480     0.158367518  0.034584183  0.020900415
    -1.988539689  9.107314447 -0.002341072     0.000167860  0.109840263  0.006841247
    -2.060673209 -1.080743723 17.402541688     0.000027410  0.000020757  0.057467405
  length of vectors
     6.316898348  9.321881355 17.557415478     0.163441622  0.110053233  0.057467416

VASP's OUTCAR for polymorph S7, relaxed in r2SCAN+rVV10
  FREE ENERGIE OF THE ION-ELECTRON SYSTEM (eV)
  ---------------------------------------------------
  free  energy   TOTEN  =      -611.70713156 eV
  energy  without entropy=     -611.67567550  energy(sigma->0) =     -611.69140353
  in kB      -3.90787    -4.49512    -4.74273     0.07222     0.29473    -0.17976
  external pressure =       -4.38 kB  Pullay stress =        0.00 kB
 VOLUME and BASIS-vectors are now :
 -----------------------------------------------------------------------------
  energy-cutoff  :      600.00
  volume of cell :     1007.53
      direct lattice vectors                 reciprocal lattice vectors
     6.325906681  0.002781158 -0.008910105     0.158093766  0.034380375  0.020429323
    -1.981750617  9.127931482 -0.025418605    -0.000039091  0.109563307  0.006445276
    -2.031891822 -1.027431618 17.452997333     0.000080653  0.000177120  0.057316565
  length of vectors
     6.325913567  9.340616401 17.600889637     0.163073622  0.109752728  0.057316895

VASP's OUTCAR for polymorph F1-11, relaxed in r2SCAN+D3(BJ)
  FREE ENERGIE OF THE ION-ELECTRON SYSTEM (eV)
  ---------------------------------------------------
  free  energy   TOTEN  =      -635.67658735 eV
  energy  without entropy=     -635.63232160  energy(sigma->0) =     -635.65445448
 Edisp (eV)   -8.14324
  in kB      -4.42315    -4.14408    -3.91346     0.06709     0.14966    -0.17559
  external pressure =       -4.16 kB  Pullay stress =        0.00 kB
 VOLUME and BASIS-vectors are now :
 -----------------------------------------------------------------------------
  energy-cutoff  :      600.00
  volume of cell :      987.10
      direct lattice vectors                 reciprocal lattice vectors
     6.292990539 -0.001146107  0.002920550     0.158903819  0.037079805  0.021319961
    -2.122919131  9.101927323 -0.007398336     0.000016441  0.109876928  0.007692602
    -2.030798990 -1.206273214 17.234088520    -0.000026921  0.000040885  0.058024226
  length of vectors
     6.292991321  9.346224979 17.395201830     0.164559644  0.110145884  0.058024247

VASP's OUTCAR for polymorph F1-11, relaxed in r2SCAN+D4
  FREE ENERGIE OF THE ION-ELECTRON SYSTEM (eV)
  ---------------------------------------------------
  free  energy   TOTEN  =      -632.57244907 eV
  energy  without entropy=     -632.52765760  energy(sigma->0) =     -632.55005333
  Edisp (eV):   -4.95836
  in kB      -6.19165    -6.32157    -6.00874     0.08102    -0.03614    -0.09369
  external pressure =       -6.17 kB  Pullay stress =        0.00 kB
 VOLUME and BASIS-vectors are now :
 -----------------------------------------------------------------------------
  energy-cutoff  :      600.00
  volume of cell :     1003.13
      direct lattice vectors                 reciprocal lattice vectors
     6.315478681 -0.002057839 -0.000212601     0.158353880  0.036951634  0.021228893
    -2.131815569  9.140514096 -0.008274574     0.000035910  0.109418339  0.007651440
    -2.046484476 -1.214664074 17.379737030     0.000001954  0.000052547  0.057542172
  length of vectors
     6.315479019  9.385824632 17.541914569     0.163987928  0.109685544  0.057542196

VASP's OUTCAR for polymorph F1-11, relaxed in r2SCAN+rVV10
  FREE ENERGIE OF THE ION-ELECTRON SYSTEM (eV)
  ---------------------------------------------------
  free  energy   TOTEN  =      -611.62691978 eV
  energy  without entropy=     -611.57966733  energy(sigma->0) =     -611.60329356
  in kB      -2.03165    -1.81155    -0.86281    -0.02987    -0.25515     0.25119
  external pressure =       -1.57 kB  Pullay stress =        0.00 kB
 VOLUME and BASIS-vectors are now :
 -----------------------------------------------------------------------------
  energy-cutoff  :      600.00
  volume of cell :      991.28
      direct lattice vectors                 reciprocal lattice vectors
     6.308122257 -0.003098335  0.000291683     0.158542951  0.036966466  0.021302444
    -2.121892705  9.106583294 -0.010659137     0.000053600  0.109831910  0.007477244
    -2.045284917 -1.173992797 17.259234287    -0.000002646  0.000067206  0.057944256
  length of vectors
     6.308123025  9.350529480 17.419604406     0.164183377  0.110086150  0.057944295

VASP's OUTCAR for polymorph F1-15, relaxed in r2SCAN+D3(BJ)
  FREE ENERGIE OF THE ION-ELECTRON SYSTEM (eV)
  ---------------------------------------------------
  free  energy   TOTEN  =      -635.70071556 eV
  energy  without entropy=     -635.65881550  energy(sigma->0) =     -635.67976553
 Edisp (eV)   -8.12984
  in kB      -5.08303    -4.52803    -3.82094     0.51522     0.11012    -0.36737
  external pressure =       -4.48 kB  Pullay stress =        0.00 kB
 VOLUME and BASIS-vectors are now :
 -----------------------------------------------------------------------------
  energy-cutoff  :      600.00
  volume of cell :      989.69
      direct lattice vectors                 reciprocal lattice vectors
     6.267380053 -0.014943831  0.010277551     0.159618215  0.040445997  0.021055460
    -2.327386053  9.191952061 -0.013509679     0.000249088  0.108863285  0.006393090
    -2.012615559 -1.004737342 17.187356757    -0.000095251  0.000061384  0.058174738
  length of vectors
     6.267406296  9.482029901 17.333936391     0.166003571  0.109051127  0.058174848

VASP's OUTCAR for polymorph F1-15, relaxed in r2SCAN+D4
  FREE ENERGIE OF THE ION-ELECTRON SYSTEM (eV)
  ---------------------------------------------------
  free  energy   TOTEN  =      -632.64163254 eV
  energy  without entropy=     -632.60261172  energy(sigma->0) =     -632.62212213
  Edisp (eV):   -4.98200
  in kB      -3.73543    -4.11780    -4.47708    -0.33222     0.07536     0.03281
  external pressure =       -4.11 kB  Pullay stress =        0.00 kB
 VOLUME and BASIS-vectors are now :
 -----------------------------------------------------------------------------
  energy-cutoff  :      600.00
  volume of cell :     1003.03
      direct lattice vectors                 reciprocal lattice vectors
     6.284585231  0.000435992  0.005405016     0.159098674  0.039921123  0.020983703
    -2.311175795  9.212962864 -0.004137460    -0.000012909  0.108542285  0.006254621
    -2.034072421 -0.998388939 17.321777672    -0.000049648  0.000013469  0.057725742
  length of vectors
     6.284587570  9.498433313 17.469350669     0.165367469  0.108722344  0.057725764

VASP's OUTCAR for polymorph F1-15, relaxed in r2SCAN+rVV10
  FREE ENERGIE OF THE ION-ELECTRON SYSTEM (eV)
  ---------------------------------------------------
  free  energy   TOTEN  =      -611.63543914 eV
  energy  without entropy=     -611.59663793  energy(sigma->0) =     -611.61603854
  in kB      -5.71209    -6.03808    -6.49320    -0.41462     0.38863     0.64781
  external pressure =       -6.08 kB  Pullay stress =        0.00 kB
 VOLUME and BASIS-vectors are now :
 -----------------------------------------------------------------------------
  energy-cutoff  :      600.00
  volume of cell :     1003.52
      direct lattice vectors                 reciprocal lattice vectors
     6.288714057 -0.006183169 -0.007218341     0.159078182  0.039727059  0.020996914
    -2.304256503  9.218436265  0.015982010     0.000114009  0.108495689  0.006389352
    -2.031362005 -1.017578122 17.315438299     0.000066210 -0.000083580  0.057754787
  length of vectors
     6.288721240  9.502074544 17.463856971     0.165302685  0.108683721  0.057754885

VASP's OUTCAR for polymorph S11, relaxed in r2SCAN+D3(BJ)
  FREE ENERGIE OF THE ION-ELECTRON SYSTEM (eV)
  ---------------------------------------------------
  free  energy   TOTEN  =      -635.54214557 eV
  energy  without entropy=     -635.49878281  energy(sigma->0) =     -635.52046419
 Edisp (eV)   -8.10478
  in kB      -2.25090    -2.72030    -2.09124    -0.01816     0.23499    -0.46183
  external pressure =       -2.35 kB  Pullay stress =        0.00 kB
 VOLUME and BASIS-vectors are now :
 -----------------------------------------------------------------------------
  energy-cutoff  :      600.00
  volume of cell :      991.87
      direct lattice vectors                 reciprocal lattice vectors
     6.327933887  0.003798445 -0.000637699     0.158010790  0.034034137  0.017416585
    -1.959902572  9.100269011 -0.001955167    -0.000065196  0.109874436  0.007521386
    -1.644177705 -1.179924902 17.222408887     0.000005843  0.000013734  0.058065386
  length of vectors
     6.327935059  9.308926791 17.340902830     0.162570199  0.110131591  0.058065387

VASP's OUTCAR for polymorph S11, relaxed in r2SCAN+D4
  FREE ENERGIE OF THE ION-ELECTRON SYSTEM (eV)
  ---------------------------------------------------
  free  energy   TOTEN  =      -632.48718159 eV
  energy  without entropy=     -632.44329916  energy(sigma->0) =     -632.46524037
  Edisp (eV):   -4.92364
  in kB      -5.45004    -6.06919    -5.02234     0.11178     0.08612    -0.21321
  external pressure =       -5.51 kB  Pullay stress =        0.00 kB
 VOLUME and BASIS-vectors are now :
 -----------------------------------------------------------------------------
  energy-cutoff  :      600.00
  volume of cell :     1011.98
      direct lattice vectors                 reciprocal lattice vectors
     6.365250904  0.000000000  0.000000000     0.157102998  0.033966331  0.017227369
    -1.976949260  9.143897719  0.000000000    -0.000000000  0.109362553  0.007424103
    -1.651413037 -1.180324534 17.387056590     0.000000000 -0.000000000  0.057514048
  length of vectors
     6.365250904  9.355169366 17.505144040     0.161653475  0.109614257  0.057514048

VASP's OUTCAR for polymorph S11, relaxed in r2SCAN+rVV10
  FREE ENERGIE OF THE ION-ELECTRON SYSTEM (eV)
  ---------------------------------------------------
  free  energy   TOTEN  =      -611.53198084 eV
  energy  without entropy=     -611.48836208  energy(sigma->0) =     -611.51017146
  in kB      -5.65244    -6.33432    -5.98954     0.37885     0.03443    -0.16889
  external pressure =       -5.99 kB  Pullay stress =        0.00 kB
 VOLUME and BASIS-vectors are now :
 -----------------------------------------------------------------------------
  energy-cutoff  :      600.00
  volume of cell :     1011.98
      direct lattice vectors                 reciprocal lattice vectors
     6.365247713 -0.005463014 -0.002669488     0.157139311  0.033851320  0.017122319
    -1.969104904  9.145585450 -0.009715308     0.000096929  0.109370993  0.007297993
    -1.645117298 -1.158863473 17.389096796     0.000024177  0.000066302  0.057514006
  length of vectors
     6.365250617  9.355169786 17.505143897     0.161653483  0.109614252  0.057514049

VASP's OUTCAR for polymorph S13, relaxed in r2SCAN+D3(BJ)
  FREE ENERGIE OF THE ION-ELECTRON SYSTEM (eV)
  ---------------------------------------------------
  free  energy   TOTEN  =      -635.61938394 eV
  energy  without entropy=     -635.57931843  energy(sigma->0) =     -635.59935119
 Edisp (eV)   -8.10531
  in kB      -5.33662    -5.19797    -5.96548    -0.20594     0.14043    -0.08307
  external pressure =       -5.50 kB  Pullay stress =        0.00 kB
 VOLUME and BASIS-vectors are now :
 -----------------------------------------------------------------------------
  energy-cutoff  :      600.00
  volume of cell :      992.21
      direct lattice vectors                 reciprocal lattice vectors
     6.309606485 -0.000622206 -0.000573970     0.158493982  0.035324223  0.022082470
    -2.033291679  9.123232308 -0.000298814     0.000011481  0.109613075  0.007383745
    -2.142875268 -1.160909528 17.237250356     0.000005278  0.000003076  0.058014756
  length of vectors
     6.309606542  9.347066005 17.408688210     0.163877327  0.109861486  0.058014757

VASP's OUTCAR for polymorph S13, relaxed in r2SCAN+D4
  FREE ENERGIE OF THE ION-ELECTRON SYSTEM (eV)
  ---------------------------------------------------
  free  energy   TOTEN  =      -632.53194125 eV
  energy  without entropy=     -632.49104975  energy(sigma->0) =     -632.51149550
  Edisp (eV):   -4.95519
  in kB      -4.73198    -4.46219    -4.69746    -0.35913    -0.00847     0.03179
  external pressure =       -4.63 kB  Pullay stress =        0.00 kB
 VOLUME and BASIS-vectors are now :
 -----------------------------------------------------------------------------
  energy-cutoff  :      600.00
  volume of cell :     1003.42
      direct lattice vectors                 reciprocal lattice vectors
     6.324666545 -0.000802473 -0.001072809     0.158119298  0.035229440  0.021966782
    -2.038403643  9.149562838 -0.001048066     0.000015115  0.109299049  0.007350583
    -2.149321141 -1.165913050 17.340893297     0.000009783  0.000008785  0.057668959
  length of vectors
     6.324666687  9.373878100 17.512438863     0.163478945  0.109545942  0.057668961

VASP's OUTCAR for polymorph S13, relaxed in r2SCAN+rVV10
  FREE ENERGIE OF THE ION-ELECTRON SYSTEM (eV)
  ---------------------------------------------------
  free  energy   TOTEN  =      -611.58530389 eV
  energy  without entropy=     -611.54273154  energy(sigma->0) =     -611.56401771
  in kB      -4.31011    -5.25057    -5.38539     0.09009     0.08144    -0.36779
  external pressure =       -4.98 kB  Pullay stress =        0.00 kB
 VOLUME and BASIS-vectors are now :
 -----------------------------------------------------------------------------
  energy-cutoff  :      600.00
  volume of cell :     1004.86
      direct lattice vectors                 reciprocal lattice vectors
     6.325952416 -0.009161222 -0.007382257     0.158154933  0.034971017  0.021701280
    -2.024407473  9.160567068 -0.008493583     0.000166558  0.109207033  0.007201930
    -2.128377258 -1.140929605 17.349798466     0.000067376  0.000068342  0.057650317
  length of vectors
     6.325963357  9.381592976 17.517055030     0.163422460  0.109444377  0.057650396

VASP's OUTCAR for polymorph S16, relaxed in r2SCAN+D3(BJ)
  FREE ENERGIE OF THE ION-ELECTRON SYSTEM (eV)
  ---------------------------------------------------
  free  energy   TOTEN  =      -635.58872026 eV
  energy  without entropy=     -635.54734356  energy(sigma->0) =     -635.56803191
 Edisp (eV)   -8.18441
  in kB      -1.75620    -1.31994    -0.75767    -0.65885     0.10791     0.22815
  external pressure =       -1.28 kB  Pullay stress =        0.00 kB
 VOLUME and BASIS-vectors are now :
 -----------------------------------------------------------------------------
  energy-cutoff  :      600.00
  volume of cell :      982.37
      direct lattice vectors                 reciprocal lattice vectors
     6.325879716 -0.000000000 -0.000000000     0.158080780  0.030103553  0.023458703
    -1.735915239  9.115695848 -0.000000000     0.000000000  0.109700896  0.006432616
    -2.337842479 -0.998946356 17.035886155     0.000000000  0.000000000  0.058699617
  length of vectors
     6.325879716  9.279510359 17.224541165     0.162622470  0.109889331  0.058699617

VASP's OUTCAR for polymorph S16, relaxed in r2SCAN+D4
  FREE ENERGIE OF THE ION-ELECTRON SYSTEM (eV)
  ---------------------------------------------------
  free  energy   TOTEN  =      -632.48811458 eV
  energy  without entropy=     -632.44756383  energy(sigma->0) =     -632.46783921
  Edisp (eV):   -4.95754
  in kB      -3.42038    -3.01166    -3.17870    -0.53871    -0.45378     0.01138
  external pressure =       -3.20 kB  Pullay stress =        0.00 kB
 VOLUME and BASIS-vectors are now :
 -----------------------------------------------------------------------------
  energy-cutoff  :      600.00
  volume of cell :     1004.23
      direct lattice vectors                 reciprocal lattice vectors
     6.359623659 -0.002340891  0.008023344     0.157224153  0.030120424  0.022940865
    -1.757018467  9.161436340  0.013050640     0.000032202  0.109150361  0.006321248
    -2.323391328 -0.997314905 17.232688448    -0.000073226 -0.000096685  0.058013783
  length of vectors
     6.359629151  9.328408226 17.417185061     0.161718761  0.109333254  0.058013909

VASP's OUTCAR for polymorph S16, relaxed in r2SCAN+rVV10
  FREE ENERGIE OF THE ION-ELECTRON SYSTEM (eV)
  ---------------------------------------------------
  free  energy   TOTEN  =      -611.56719059 eV
  energy  without entropy=     -611.52562549  energy(sigma->0) =     -611.54640804
  in kB      -4.82047    -4.75802    -4.49505     0.00649     0.26390     0.09107
  external pressure =       -4.69 kB  Pullay stress =        0.00 kB
 VOLUME and BASIS-vectors are now :
 -----------------------------------------------------------------------------
  energy-cutoff  :      600.00
  volume of cell :     1002.29
      direct lattice vectors                 reciprocal lattice vectors
     6.357716584 -0.003627161 -0.006642348     0.157330380  0.030013130  0.023049490
    -1.747897005  9.167772193 -0.006778391     0.000068943  0.109095642  0.006415072
    -2.327379299 -1.010003934 17.201284954     0.000060781  0.000054580  0.058146620
  length of vectors
     6.357721089  9.332911489 17.387380666     0.161817537  0.109284111  0.058146678

VASP's OUTCAR for polymorph S12, relaxed in r2SCAN+D3(BJ)
  FREE ENERGIE OF THE ION-ELECTRON SYSTEM (eV)
  ---------------------------------------------------
  free  energy   TOTEN  =      -635.57706068 eV
  energy  without entropy=     -635.54175728  energy(sigma->0) =     -635.55940898
 Edisp (eV)   -8.02642
  in kB      -4.59941    -4.86355    -4.77588     0.53313     0.32526    -0.10260
  external pressure =       -4.75 kB  Pullay stress =        0.00 kB
 VOLUME and BASIS-vectors are now :
 -----------------------------------------------------------------------------
  energy-cutoff  :      600.00
  volume of cell :     1003.01
      direct lattice vectors                 reciprocal lattice vectors
     6.355707615 -0.009763470  0.001312133     0.157386334  0.033922895  0.022621338
    -1.982882775  9.202194418 -0.003820422     0.000165654  0.108708122  0.006491152
    -2.245674372 -1.020939969 17.155116496    -0.000012001  0.000021615  0.058291363
  length of vectors
     6.355715250  9.413406440 17.331572167     0.162582121  0.108901874  0.058291368

VASP's OUTCAR for polymorph S12, relaxed in r2SCAN+D4
  FREE ENERGIE OF THE ION-ELECTRON SYSTEM (eV)
  ---------------------------------------------------
  free  energy   TOTEN  =      -632.53029460 eV
  energy  without entropy=     -632.49872110  energy(sigma->0) =     -632.51450785
  Edisp (eV):   -4.91183
  in kB      -6.18788    -5.13309    -5.14141    -0.52568    -0.09634    -0.08414
  external pressure =       -5.49 kB  Pullay stress =        0.00 kB
 VOLUME and BASIS-vectors are now :
 -----------------------------------------------------------------------------
  energy-cutoff  :      600.00
  volume of cell :     1013.98
      direct lattice vectors                 reciprocal lattice vectors
     6.378047302 -0.006212893  0.000259467     0.156819823  0.033815438  0.022516502
    -1.984662291  9.209085513 -0.007766490     0.000105540  0.108616641  0.006499352
    -2.257002332 -1.031064615 17.267718037    -0.000002309  0.000048344  0.057914117
  length of vectors
     6.378050334  9.420520193 17.445092146     0.161996709  0.108810971  0.057914137

VASP's OUTCAR for polymorph S12, relaxed in r2SCAN+rVV10
  FREE ENERGIE OF THE ION-ELECTRON SYSTEM (eV)
  ---------------------------------------------------
  free  energy   TOTEN  =      -611.57785526 eV
  energy  without entropy=     -611.54593755  energy(sigma->0) =     -611.56189641
  in kB      -3.34967    -3.84001    -3.76839     0.08421    -0.01061     0.05802
  external pressure =       -3.65 kB  Pullay stress =        0.00 kB
 VOLUME and BASIS-vectors are now :
 -----------------------------------------------------------------------------
  energy-cutoff  :      600.00
  volume of cell :     1011.98
      direct lattice vectors                 reciprocal lattice vectors
     6.369162717 -0.018739729 -0.003610855     0.157116715  0.033129804  0.022453702
    -1.945784196  9.226923022  0.001294729     0.000322717  0.108445645  0.006424566
    -2.248788183 -1.014168700 17.231965724     0.000032899 -0.000001206  0.058035907
  length of vectors
     6.369191309  9.429856111 17.407648583     0.162133940  0.108636261  0.058035916

VASP's OUTCAR for Li3In2, relaxed in r2SCAN+D3(BJ)
  FREE ENERGIE OF THE ION-ELECTRON SYSTEM (eV)
  ---------------------------------------------------
  free  energy   TOTEN  =       -60.16352192 eV
  energy  without entropy=      -60.15706232  energy(sigma->0) =      -60.16029212
 Edisp (eV)   -0.67066
  in kB      -2.25838    -2.25838    -1.32534    -0.00000     0.00000     0.00000
  external pressure =       -1.95 kB  Pullay stress =        0.00 kB
 VOLUME and BASIS-vectors are now :
 -----------------------------------------------------------------------------
  energy-cutoff  :      600.00
  volume of cell :       91.79
      direct lattice vectors                 reciprocal lattice vectors
    -2.346483131  4.064228002  0.000000000    -0.213084847  0.123024594  0.069264483
     2.346483131  4.064228002 -0.000000000     0.213084847  0.123024594 -0.138528966
    -2.346483131 -1.354742667 -4.812471243    -0.000000000 -0.000000000 -0.207793449
  length of vectors
     4.692966262  4.692966262  5.522788267     0.255612542  0.282365857  0.207793449

VASP's OUTCAR for Li3In2, relaxed in r2SCAN+D4
  FREE ENERGIE OF THE ION-ELECTRON SYSTEM (eV)
  ---------------------------------------------------
  free  energy   TOTEN  =       -59.73347728 eV
  energy  without entropy=      -59.72701748  energy(sigma->0) =      -59.73024738
  Edisp (eV):   -0.23066
  in kB      -2.06191    -2.06191    -1.13536    -0.00000    -0.00000    -0.00000
  external pressure =       -1.75 kB  Pullay stress =        0.00 kB
 VOLUME and BASIS-vectors are now :
 -----------------------------------------------------------------------------
  energy-cutoff  :      600.00
  volume of cell :       93.80
      direct lattice vectors                 reciprocal lattice vectors
    -2.362317958  4.091654727  0.000000000    -0.211656521  0.122199949  0.068697287
     2.362317958  4.091654727  0.000000000     0.211656521  0.122199949 -0.137394574
    -2.362317958 -1.363884909 -4.852205195    -0.000000000  0.000000000 -0.206091861
  length of vectors
     4.724635916  4.724635916  5.566383335     0.253871282  0.280372216  0.206091861

VASP's OUTCAR for Li3In2, relaxed in r2SCAN+rVV10
  FREE ENERGIE OF THE ION-ELECTRON SYSTEM (eV)
  ---------------------------------------------------
  free  energy   TOTEN  =       -58.50325507 eV
  energy  without entropy=      -58.49677180  energy(sigma->0) =      -58.50001343
  in kB      -2.21612    -2.21612    -1.27797    -0.00000     0.00000    -0.00000
  external pressure =       -1.90 kB  Pullay stress =        0.00 kB
 VOLUME and BASIS-vectors are now :
 -----------------------------------------------------------------------------
  energy-cutoff  :      600.00
  volume of cell :       93.67
      direct lattice vectors                 reciprocal lattice vectors
    -4.722058610  0.000000000 -0.000000000    -0.211772043 -0.122266646  0.137439120
     2.361029305 -4.089422715  0.000000000    -0.000000000 -0.244533292  0.068719560
     2.361029305  1.363140905  4.850632516    -0.000000000  0.000000000  0.206158681
  length of vectors
     4.722058610  4.722058610  5.564283271     0.280510326  0.254005726  0.206158681

VASP's OUTCAR for NaIn, relaxed in r2SCAN+D3(BJ)
  FREE ENERGIE OF THE ION-ELECTRON SYSTEM (eV)
  ---------------------------------------------------
  free  energy   TOTEN  =       -53.87097916 eV
  energy  without entropy=      -53.86628725  energy(sigma->0) =      -53.86863321
 Edisp (eV)   -0.56126
  in kB       1.51670     1.51670     1.51670     0.00000     0.00000    -0.00000
  external pressure =        1.52 kB  Pullay stress =        0.00 kB
 VOLUME and BASIS-vectors are now :
 -----------------------------------------------------------------------------
  energy-cutoff  :      600.00
  volume of cell :       94.36
      direct lattice vectors                 reciprocal lattice vectors
    -0.000000000  3.613486413  3.613486413    -0.138370522  0.138370522  0.138370522
     3.613486413  0.000000000  3.613486413     0.138370522 -0.138370522  0.138370522
     3.613486413  3.613486413  0.000000000     0.138370522  0.138370522 -0.138370522
  length of vectors
     5.110241493  5.110241493  5.110241493     0.239664774  0.239664774  0.239664774

VASP's OUTCAR for NaIn, relaxed in r2SCAN+D4
  FREE ENERGIE OF THE ION-ELECTRON SYSTEM (eV)
  ---------------------------------------------------
  free  energy   TOTEN  =       -53.52305758 eV
  energy  without entropy=      -53.51858747  energy(sigma->0) =      -53.52082252
  Edisp (eV):   -0.20059
  in kB      -0.87699    -0.87699    -0.87699     0.00000     0.00000     0.00000
  external pressure =       -0.88 kB  Pullay stress =        0.00 kB
 VOLUME and BASIS-vectors are now :
 -----------------------------------------------------------------------------
  energy-cutoff  :      600.00
  volume of cell :       97.15
      direct lattice vectors                 reciprocal lattice vectors
     0.000000000  3.648739713  3.648739713    -0.137033617  0.137033617  0.137033617
     3.648739713  0.000000000  3.648739713     0.137033617 -0.137033617  0.137033617
     3.648739713  3.648739713  0.000000000     0.137033617  0.137033617 -0.137033617
  length of vectors
     5.160097187  5.160097187  5.160097187     0.237349187  0.237349187  0.237349187
